# Charges and bonding: RbMg2Tl4HgI10, polymorph S253

Calculated with VASP (r²SCAN+rVV10, r²SCAN and HSE06).

The nominal charges in RbMg2Tl4HgI10 are Rb +1, Mg +2, Tl +1, Hg +1 and I -1.

Charges and bonding of RbMg2Tl4HgI10 in polymorph S253
Structure: S253 (Pm), 36 atoms
Method: Bader basins of the density in r²SCAN with rVV10, by critic2

Bader charges (e) and basin volumes (Å³), as each element's mean (± is the change with lighter settings and to HSE06, and at least 0.01)
Rb: +0.85 ± 0.01, nominal charge +1, volume 30.9
Mg: +1.59 ± 0.02, nominal charge +2, volume 7.4
Tl: +0.63 ± 0.02, nominal charge +1, volume 33.0, sites from +0.61 to +0.65
Hg: +0.27 ± 0.02, nominal charge +1, volume 27.1
I: -0.68 ± 0.01, nominal charge -1, volume 50.8, sites from -0.77 to -0.40
Nominal charges are assumed with the formula, for every polymorph alike, and need not be this structure's oxidation states

Hirshfeld charges (e), as each element's mean
Rb +0.17, Mg +0.24, Tl +0.23, Hg +0.20, I -0.18

Least density on the line between neighbours (e/Å³), as a mean, with their mean distance and the ELF there
Hg–Hg: 0.52 at 2.58 Å, ELF 0.32
Hg–I: 0.44 at 2.72 Å, ELF 0.38
Mg–I: 0.20 at 2.72 Å, ELF 0.79
Tl–I: 0.09 at 3.65 Å, ELF 0.09
Tl–Hg: 0.05 at 3.85 Å, ELF 0.05
Tl–Tl: 0.04 at 3.86 Å, ELF 0.04
Rb–I: 0.04 at 3.94 Å, ELF 0.02
Only the outer shell of Mg counts in this ELF, which raises it beside that element even where a bond is ionic. A high value there doesn't show covalent bonding.

Range of the smooth density's electrostatic energy at the nuclei, among each element's sites (eV; not core levels: no exchange, correlation or one-centre terms)
Rb 0.00, Mg 0.17, Tl 0.04, Hg 0.00, I 0.85

Wall time and hardware
Rough PBE steps, only to start the orbitals (for the charges), in VASP at 600 eV, 36 atoms of S253 (Pm), 8 k-points, 210 bands: 282 s on 60 CPU cores (AMD EPYC)
r²SCAN+rVV10, self-consistent (for the charges), in VASP at 600 eV, 36 atoms of S253 (Pm), 8 k-points, 210 bands: 609 s on 60 CPU cores (AMD EPYC)
r²SCAN+rVV10, ELF of converged orbitals (for the charges), in VASP at 600 eV, 36 atoms of S253 (Pm), 8 k-points, 210 bands: 21 s on 60 CPU cores (AMD EPYC)
Rough PBE steps, only to start the orbitals (for the charges' error bars), in VASP at 500 eV, 36 atoms of S253 (Pm), 1 k-point, 210 bands: 52 s on 60 CPU cores (Intel(R) Xeon(R) Processor)
r²SCAN, self-consistent (for the charges' error bars), in VASP at 500 eV, 36 atoms of S253 (Pm), 1 k-point, 210 bands: 90 s on 60 CPU cores (Intel(R) Xeon(R) Processor)
HSE06, self-consistent from converged r²SCAN orbitals (for the charges' error bars), in VASP at 500 eV, 36 atoms of S253 (Pm), 1 k-point, 240 bands: 279 s on 60 CPU cores (Intel(R) Xeon(R) Processor)
Bader basins in critic2, 36 atoms of S253 (Pm), grid 180×180×240: 19.1 s with 16 CPU threads (AMD EPYC)
Hirshfeld charges in critic2, 36 atoms of S253 (Pm), grid 180×180×240: 34.9 s with 16 CPU threads (AMD EPYC)
